# Searches of neighbouring compositions: GdHoScSnBr11

DFT here is VASP in r²SCAN+rVV10. “The potential” is a learned interatomic potential.

GdHoSc2SnBr14, as DFT relaxed it:
P1; a 7.879, b 12.100, c 13.499, α 91.2, β 106.1, γ 98.6
Gd 0.269 0.143 0.824
Gd 0.780 0.143 0.327
Ho 0.736 0.692 0.978
Ho 0.073 0.540 0.200
Sc 0.560 0.538 0.695
Sc 0.088 0.959 0.553
Sc 0.246 0.690 0.485
Sc 0.579 0.966 0.053
Sn 0.940 0.339 0.923
Sn 0.451 0.335 0.431
Br 0.113 0.164 0.989
Br 0.413 0.606 0.835
Br 0.236 0.488 0.563
Br 0.743 0.905 0.914
Br 0.076 0.325 0.758
Br 0.944 0.015 0.696
Br 0.733 0.482 0.565
Br 0.602 0.173 0.986
Br 0.881 0.605 0.830
Br 0.079 0.752 0.615
Br 0.566 0.740 0.619
Br 0.269 0.921 0.916
Br 0.407 0.026 0.687
Br 0.529 0.327 0.748
Br 0.631 0.163 0.496
Br 0.931 0.615 0.351
Br 0.731 0.485 0.066
Br 0.261 0.892 0.421
Br 0.596 0.332 0.270
Br 0.445 0.026 0.199
Br 0.237 0.478 0.056
Br 0.114 0.167 0.488
Br 0.400 0.614 0.345
Br 0.562 0.759 0.114
Br 0.072 0.748 0.117
Br 0.780 0.918 0.414
Br 0.902 0.024 0.184
Br 0.040 0.319 0.253
Gd has 7 Br at 2.84–3.18 Å; Ho has 6 Br at 2.73–2.82 Å; Sc has 6 Br at 2.59–2.71 Å; Sn has 3 Br at 2.72–2.81 Å.

The relaxation of GdHoSc2SnBr14 on the coarser k-mesh, printed by the script:
step   energy/eV  volume/Å³  force/(eV/Å)  pressure/GPa  cycles
   1  -683.96014   1205.435        0.1507         0.483      32
   2   -683.9644   1229.689        0.1491         0.173      20
   3  -683.98974   1219.865        0.0227        -0.004      21

VASP's OSZICAR for GdHoSc2SnBr14, on the final 3×2×2 k-mesh:
       N       E                     dE             d eps       ncg     rms          rms(c)
DAV:   1     0.428224060194E+04    0.42822E+04   -0.12837E+05 12116   0.403E+03
DAV:   2     0.956902886956E+03   -0.33253E+04   -0.29981E+04 13416   0.137E+03
DAV:   3    -0.366048307746E+03   -0.13230E+04   -0.12477E+04 13496   0.560E+02
DAV:   4    -0.697247438879E+03   -0.33120E+03   -0.31747E+03 13200   0.322E+02
DAV:   5    -0.758262455046E+03   -0.61015E+02   -0.60319E+02 13568   0.129E+02
DAV:   6    -0.768559899200E+03   -0.10297E+02   -0.10179E+02 13568   0.600E+01    0.157E+02
DAV:   7    -0.687415316567E+03    0.81145E+02   -0.54305E+01 12760   0.522E+01    0.797E+01
DAV:   8    -0.685369897066E+03    0.20454E+01   -0.15043E+01 13240   0.233E+01    0.748E+01
DAV:   9    -0.683177653209E+03    0.21922E+01   -0.16063E+01 13232   0.167E+01    0.562E+01
DAV:  10    -0.683959598061E+03   -0.78194E+00   -0.82828E+00 13336   0.121E+01    0.244E+01
DAV:  11    -0.684028021550E+03   -0.68423E-01   -0.15784E+00 13376   0.861E+00    0.153E+01
DAV:  12    -0.684050187093E+03   -0.22166E-01   -0.40228E-01 13176   0.339E+00    0.323E+00
DAV:  13    -0.684057371371E+03   -0.71843E-02   -0.16934E-01 13552   0.195E+00    0.344E+00
DAV:  14    -0.684058759159E+03   -0.13878E-02   -0.77117E-02 13552   0.130E+00    0.258E+00
DAV:  15    -0.684062478525E+03   -0.37194E-02   -0.46137E-02 13544   0.916E-01    0.509E-01
DAV:  16    -0.684064422974E+03   -0.19444E-02   -0.23957E-02 13568   0.724E-01    0.299E-01
DAV:  17    -0.684065562797E+03   -0.11398E-02   -0.14159E-02 13560   0.482E-01    0.109E-01
DAV:  18    -0.684066372091E+03   -0.80929E-03   -0.91036E-03 13560   0.425E-01    0.884E-02
DAV:  19    -0.684066956137E+03   -0.58405E-03   -0.61097E-03 13568   0.324E-01    0.120E-01
DAV:  20    -0.684067371133E+03   -0.41500E-03   -0.41778E-03 13552   0.273E-01    0.506E-02
DAV:  21    -0.684067644813E+03   -0.27368E-03   -0.27953E-03 13560   0.220E-01    0.294E-02
DAV:  22    -0.684067837879E+03   -0.19307E-03   -0.19322E-03 13496   0.180E-01    0.489E-02
DAV:  23    -0.684067969103E+03   -0.13122E-03   -0.13060E-03 13448   0.149E-01    0.388E-02
DAV:  24    -0.684068056633E+03   -0.87530E-04   -0.87265E-04 13352   0.119E-01    0.419E-02
DAV:  25    -0.684068116024E+03   -0.59392E-04   -0.59261E-04 12816   0.987E-02    0.413E-02
DAV:  26    -0.684068151471E+03   -0.35446E-04   -0.36389E-04 11004   0.814E-02    0.317E-02
DAV:  27    -0.684068173983E+03   -0.22512E-04   -0.22795E-04  9648   0.638E-02    0.253E-02
DAV:  28    -0.684068188135E+03   -0.14152E-04   -0.14094E-04  8200   0.519E-02    0.281E-02
DAV:  29    -0.684068196906E+03   -0.87707E-05   -0.84920E-05  7144   0.431E-02
   1 F= -.68406820E+03 E0= -.68406820E+03  d E =-.242134E-14  mag=    14.0000

GdHo2ScSnBr14, as DFT relaxed it:
P1; a 6.704, b 7.862, c 22.131, α 84.9, β 87.3, γ 72.9
Gd 0.576 0.135 0.888
Gd 0.576 0.238 0.474
Ho 0.576 0.635 0.886
Ho 0.574 0.739 0.473
Ho 0.600 0.930 0.681
Ho 0.600 0.431 0.681
Sc 0.597 0.831 0.081
Sc 0.597 0.332 0.080
Sn 0.655 0.517 0.282
Sn 0.654 0.017 0.282
Br 0.911 0.602 0.683
Br 0.968 0.693 0.262
Br 0.801 0.845 0.815
Br 0.824 0.940 0.404
Br 0.264 0.568 0.483
Br 0.857 0.509 0.109
Br 0.390 0.713 0.763
Br 0.393 0.814 0.353
Br 0.376 0.753 0.614
Br 0.393 0.860 0.176
Br 0.792 0.806 0.965
Br 0.262 0.958 0.894
Br 0.786 0.911 0.553
Br 0.363 0.653 0.030
Br 0.911 0.102 0.683
Br 0.968 0.193 0.264
Br 0.802 0.349 0.815
Br 0.824 0.447 0.404
Br 0.263 0.061 0.483
Br 0.858 0.009 0.107
Br 0.389 0.213 0.762
Br 0.393 0.314 0.353
Br 0.379 0.253 0.613
Br 0.393 0.357 0.176
Br 0.792 0.317 0.965
Br 0.263 0.466 0.894
Br 0.786 0.420 0.553
Br 0.367 0.152 0.028
Gd has 8 Br at 2.83–3.32 Å; Ho has 7 or 8 Br at 2.78–3.25 Å; Sc has 6 Br at 2.46–2.81 Å; Sn has 5 Br at 2.83–3.01 Å.

The relaxation of GdHo2ScSnBr14 on the coarser k-mesh, printed by the script:
step   energy/eV  volume/Å³  force/(eV/Å)  pressure/GPa  cycles
   1  -723.20866   1096.806        0.1249         0.541      32
   2  -723.21524   1118.778        0.1189         0.129      30
   3  -723.24071   1110.307        0.0238          0.02      19

VASP's OSZICAR for GdHo2ScSnBr14, on the final 4×3×1 k-mesh:
       N       E                     dE             d eps       ncg     rms          rms(c)
DAV:   1     0.415262830756E+04    0.41526E+04   -0.12511E+05 10288   0.419E+03
DAV:   2     0.800008445881E+03   -0.33526E+04   -0.30588E+04 11600   0.136E+03
DAV:   3    -0.386461610140E+03   -0.11865E+04   -0.11144E+04 11384   0.466E+02
DAV:   4    -0.712799636512E+03   -0.32634E+03   -0.30685E+03 11296   0.278E+02
DAV:   5    -0.778718074648E+03   -0.65918E+02   -0.65009E+02 11648   0.127E+02
DAV:   6    -0.790459150578E+03   -0.11741E+02   -0.11595E+02 11648   0.630E+01    0.169E+02
DAV:   7    -0.723690567838E+03    0.66769E+02   -0.57420E+01 11040   0.514E+01    0.844E+01
DAV:   8    -0.723588653095E+03    0.10191E+00   -0.13796E+01 11072   0.241E+01    0.766E+01
DAV:   9    -0.722394092685E+03    0.11946E+01   -0.16392E+01 11120   0.198E+01    0.549E+01
DAV:  10    -0.723274677267E+03   -0.88058E+00   -0.73690E+00 11520   0.139E+01    0.322E+01
DAV:  11    -0.723238647421E+03    0.36030E-01   -0.11236E+00 11632   0.572E+00    0.136E+01
DAV:  12    -0.723274378028E+03   -0.35731E-01   -0.34346E-01 11464   0.283E+00    0.432E+00
DAV:  13    -0.723259961084E+03    0.14417E-01   -0.16711E-01 11632   0.187E+00    0.439E+00
DAV:  14    -0.723266878219E+03   -0.69171E-02   -0.71602E-02 11632   0.104E+00    0.299E+00
DAV:  15    -0.723267440313E+03   -0.56209E-03   -0.42657E-02 11504   0.956E-01    0.421E+00
DAV:  16    -0.723269334379E+03   -0.18941E-02   -0.27081E-02 11592   0.734E-01    0.208E+00
DAV:  17    -0.723270901432E+03   -0.15671E-02   -0.17685E-02 11600   0.555E-01    0.138E+00
DAV:  18    -0.723271813448E+03   -0.91202E-03   -0.10060E-02 11648   0.389E-01    0.953E-01
DAV:  19    -0.723272446221E+03   -0.63277E-03   -0.68961E-03 11632   0.353E-01    0.751E-01
DAV:  20    -0.723272836440E+03   -0.39022E-03   -0.43680E-03 11648   0.279E-01    0.456E-01
DAV:  21    -0.723273132468E+03   -0.29603E-03   -0.31406E-03 11648   0.228E-01    0.277E-01
DAV:  22    -0.723273349937E+03   -0.21747E-03   -0.20511E-03 11624   0.190E-01    0.130E-01
DAV:  23    -0.723273509325E+03   -0.15939E-03   -0.14297E-03 11592   0.150E-01    0.255E-02
DAV:  24    -0.723273611640E+03   -0.10232E-03   -0.96083E-04 11512   0.127E-01    0.206E-02
DAV:  25    -0.723273676014E+03   -0.64374E-04   -0.64006E-04 10888   0.979E-02    0.226E-02
DAV:  26    -0.723273718384E+03   -0.42370E-04   -0.43713E-04 10040   0.846E-02    0.247E-02
DAV:  27    -0.723273747672E+03   -0.29288E-04   -0.28184E-04  8552   0.675E-02    0.217E-02
DAV:  28    -0.723273768608E+03   -0.20937E-04   -0.18041E-04  7624   0.562E-02    0.176E-02
DAV:  29    -0.723273781028E+03   -0.12420E-04   -0.11055E-04  6568   0.464E-02    0.149E-02
DAV:  30    -0.723273789024E+03   -0.79958E-05   -0.71210E-05  6064   0.382E-02
   1 F= -.72327379E+03 E0= -.72327379E+03  d E =-.915523E-39  mag=    14.0000

Gd2Ho2Sc2SnBr20, as DFT relaxed it:
P1; a 6.966, b 7.049, c 20.850, α 94.0, β 93.1, γ 119.2
Gd 0.205 0.433 0.173
Gd 0.751 0.665 0.827
Ho 0.637 0.870 0.499
Ho 0.304 0.207 0.499
Sc 0.414 0.992 0.790
Sc 0.872 0.769 0.208
Sn 0.264 0.051 0.996
Br 0.588 0.152 0.421
Br 0.948 0.863 0.423
Br 0.288 0.511 0.425
Br 0.994 0.209 0.577
Br 0.348 0.920 0.576
Br 0.653 0.564 0.574
Br 0.840 0.739 0.974
Br 0.146 0.087 0.862
Br 0.392 0.707 0.873
Br 0.207 0.031 0.136
Br 0.576 0.796 0.130
Br 0.159 0.363 0.024
Br 0.559 0.502 0.270
Br 0.684 0.914 0.729
Br 0.442 0.315 0.729
Br 0.190 0.739 0.271
Br 0.954 0.143 0.268
Br 0.743 0.290 0.873
Br 0.045 0.672 0.731
Br 0.816 0.434 0.126
Gd has 7 Br at 2.84–3.10 Å; Ho has 6 Br at 2.77–2.79 Å; Sc has 6 Br at 2.57–2.77 Å; Sn has 4 Br at 2.67–2.98 Å.

The relaxation of Gd2Ho2Sc2SnBr20 on the coarser k-mesh, printed by the script:
step   energy/eV  volume/Å³  force/(eV/Å)  pressure/GPa  cycles
   1  -509.83637    887.228         0.174         0.321      26
   2  -509.82373    905.085        0.1763         0.067      20
   3  -509.85346      887.2        0.0153         0.013      19

VASP's OSZICAR for Gd2Ho2Sc2SnBr20, on the final 4×4×1 k-mesh:
       N       E                     dE             d eps       ncg     rms          rms(c)
DAV:   1     0.288755155238E+04    0.28876E+04   -0.92171E+04  9272   0.340E+03
DAV:   2     0.310781874125E+03   -0.25768E+04   -0.24029E+04 12026   0.104E+03
DAV:   3    -0.422857282690E+03   -0.73364E+03   -0.68950E+03 11864   0.356E+02
DAV:   4    -0.547761999135E+03   -0.12490E+03   -0.12215E+03 12312   0.175E+02
DAV:   5    -0.561652636030E+03   -0.13891E+02   -0.13717E+02 12224   0.617E+01
DAV:   6    -0.563724657058E+03   -0.20720E+01   -0.20477E+01 12304   0.250E+01    0.112E+02
DAV:   7    -0.510832099336E+03    0.52893E+02   -0.29957E+01 10144   0.416E+01    0.677E+01
DAV:   8    -0.510166547097E+03    0.66555E+00   -0.89412E+00 11864   0.223E+01    0.740E+01
DAV:   9    -0.510924878163E+03   -0.75833E+00   -0.21215E+00 11456   0.881E+00    0.964E+01
DAV:  10    -0.509565068520E+03    0.13598E+01   -0.13649E+01 10616   0.219E+01    0.482E+01
DAV:  11    -0.509886740888E+03   -0.32167E+00   -0.35519E+00 11802   0.117E+01    0.480E+01
DAV:  12    -0.509936214666E+03   -0.49474E-01   -0.49644E-01 11936   0.363E+00    0.300E+01
DAV:  13    -0.509904839335E+03    0.31375E-01   -0.14623E-01 12162   0.197E+00    0.241E+01
DAV:  14    -0.509890880934E+03    0.13958E-01   -0.70906E-02 12168   0.118E+00    0.168E+01
DAV:  15    -0.509884127630E+03    0.67533E-02   -0.34432E-02 12128   0.895E-01    0.103E+01
DAV:  16    -0.509883065547E+03    0.10621E-02   -0.20887E-02 12144   0.642E-01    0.275E+00
DAV:  17    -0.509883794828E+03   -0.72928E-03   -0.80302E-03 12188   0.385E-01    0.144E+00
DAV:  18    -0.509884094091E+03   -0.29926E-03   -0.34712E-03 12168   0.242E-01    0.110E+00
DAV:  19    -0.509884234661E+03   -0.14057E-03   -0.22051E-03 12168   0.223E-01    0.162E-01
DAV:  20    -0.509884391775E+03   -0.15711E-03   -0.11430E-03 12192   0.139E-01    0.536E-01
DAV:  21    -0.509884446344E+03   -0.54568E-04   -0.61190E-04 12156   0.101E-01    0.222E-01
DAV:  22    -0.509884481823E+03   -0.35479E-04   -0.34074E-04 11592   0.716E-02    0.116E-01
DAV:  23    -0.509884500793E+03   -0.18970E-04   -0.17914E-04  9686   0.544E-02    0.905E-02
DAV:  24    -0.509884510294E+03   -0.95015E-05   -0.95164E-05  7592   0.401E-02    0.432E-02
DAV:  25    -0.509884515431E+03   -0.51366E-05   -0.54445E-05  6646   0.341E-02
   1 F= -.50988452E+03 E0= -.50988452E+03  d E =-.130481E-17  mag=    14.0000

The lowest states of the two searches for GdHo2Sc2Sn2Br19, in the potential:
group  atoms  Å³/atom  meV/atom
P1        52    33.47       0.0
P1        52    33.44       1.0
P1        52    33.60       1.3
P1        52    33.43       1.3
P1        52    33.59       1.6
P1        52    33.48       1.8
P1        26    32.40      28.4
P1        52    33.45      28.6
P1        26    33.51      28.8
P1        26    33.49      28.8
P1        52    33.46      29.1
P1        52    33.52      29.3

The lowest of them:
P1; a 6.912, b 13.086, c 19.940, α 102.2, β 90.2, γ 98.9
Gd 0.777 0.515 0.570
Gd 0.320 0.019 0.542
Ho 0.286 0.003 0.102
Ho 0.790 0.007 0.986
Ho 0.812 0.003 0.427
Ho 0.762 0.512 0.993
Sc 0.751 0.490 0.369
Sc 0.292 0.554 0.681
Sc 0.249 0.486 0.279
Sc 0.260 0.500 0.089
Sn 0.494 0.014 0.814
Sn 0.792 0.975 0.221
Sn 0.996 0.020 0.710
Sn 0.782 0.575 0.805
Br 0.176 0.128 0.446
Br 0.392 0.389 0.977
Br 0.642 0.671 0.674
Br 0.645 0.622 0.477
Br 0.921 0.874 0.064
Br 0.857 0.905 0.857
Br 0.401 0.370 0.352
Br 0.402 0.405 0.578
Br 0.650 0.158 0.930
Br 0.150 0.131 0.021
Br 0.134 0.631 0.022
Br 0.452 0.876 0.432
Br 0.211 0.143 0.820
Br 0.662 0.119 0.116
Br 0.897 0.368 0.266
Br 0.942 0.426 0.672
Br 0.380 0.866 0.176
Br 0.213 0.697 0.779
Br 0.150 0.639 0.585
Br 0.104 0.608 0.383
Br 0.861 0.374 0.452
Br 0.413 0.893 0.977
Br 0.928 0.866 0.316
Br 0.717 0.150 0.748
Br 0.637 0.658 0.929
Br 0.137 0.609 0.203
Br 0.160 0.168 0.642
Br 0.672 0.107 0.334
Br 0.357 0.371 0.164
Br 0.884 0.419 0.865
Br 0.377 0.920 0.649
Br 0.154 0.118 0.219
Br 0.600 0.605 0.296
Br 0.420 0.447 0.765
Br 0.609 0.619 0.111
Br 0.946 0.893 0.520
Br 0.912 0.379 0.063
Br 0.685 0.144 0.539
Gd has 6 Br at 2.78–2.86 Å; Ho has 6 Br at 2.69–2.91 Å; Sc has 6 Br at 2.53–2.71 Å; Sn has 3 to 5 Br at 2.70–3.26 Å.

The lowest states of the two searches for Gd2HoSc2Sn2Br19, in the potential:
group  atoms  Å³/atom  meV/atom
P1        52    33.32       0.0
P1        52    33.18       1.2
P1        52    33.22       2.4
P1        52    33.22       2.4
P1        52    33.23       2.5
P1        52    33.11       2.7
P1        52    33.81       9.7
P1        52    33.97       9.8
P1        52    33.75       9.9
P1        52    33.79      10.0
P1        52    33.99      10.2
P1        52    34.36      10.5

The lowest of them:
P1; a 6.803, b 13.925, c 18.957, α 84.9, β 84.9, γ 76.2
Gd 0.437 0.460 0.304
Gd 0.542 0.529 0.652
Gd 0.817 0.058 0.852
Gd 0.416 0.973 0.303
Ho 0.989 0.539 0.777
Ho 0.358 0.991 0.523
Sc 0.965 0.938 0.197
Sc 0.367 0.034 0.729
Sc 0.965 0.455 0.189
Sc 0.949 0.502 0.984
Sn 0.949 0.318 0.491
Sn 0.541 0.694 0.449
Sn 0.808 0.214 0.037
Sn 0.147 0.817 0.006
Br 0.811 0.543 0.522
Br 0.546 0.137 0.975
Br 0.754 0.633 0.892
Br 0.186 0.410 0.884
Br 0.261 0.904 0.653
Br 0.468 0.120 0.603
Br 0.148 0.360 0.078
Br 0.743 0.580 0.098
Br 0.497 0.094 0.401
Br 0.213 0.887 0.423
Br 0.699 0.837 0.513
Br 0.973 0.115 0.506
Br 0.211 0.614 0.989
Br 0.665 0.403 0.978
Br 0.713 0.422 0.775
Br 0.277 0.646 0.760
Br 0.000 0.145 0.729
Br 0.732 0.929 0.752
Br 0.236 0.560 0.185
Br 0.709 0.339 0.205
Br 0.805 0.848 0.311
Br 0.031 0.082 0.269
Br 0.761 0.670 0.683
Br 0.214 0.430 0.669
Br 0.233 0.936 0.843
Br 0.467 0.176 0.789
Br 0.172 0.334 0.290
Br 0.747 0.565 0.289
Br 0.597 0.056 0.180
Br 0.323 0.824 0.228
Br 0.605 0.333 0.420
Br 0.217 0.600 0.389
Br 0.122 0.010 0.081
Br 0.900 0.797 0.126
Br 0.286 0.676 0.563
Br 0.714 0.325 0.609
Br 0.794 0.881 0.945
Br 0.034 0.176 0.917
Gd has 6 or 7 Br at 2.71–2.96 Å; Ho has 6 Br at 2.72–2.85 Å; Sc has 6 Br at 2.57–2.73 Å; Sn has 3 to 5 Br at 2.62–3.16 Å.

The lowest states of the two searches for Gd2Ho2ScSn2Br19, in the potential:
group  atoms  Å³/atom  meV/atom
P1        52    33.02       0.0
P1        52    33.12       3.3
P1        52    34.16       4.0
P1        52    33.35       4.4
P1        52    33.13       4.7
P1        52    33.19       5.2
P1        52    33.25      17.9
P1        52    33.25      18.1
P1        52    33.26      18.2
P1        52    33.27      18.2
P1        52    33.26      18.3
P1        52    33.26      18.3

The lowest of them:
P1; a 7.067, b 7.177, c 33.866, α 90.8, β 91.1, γ 91.2
Gd 0.423 0.504 0.979
Gd 0.230 0.520 0.244
Gd 0.974 0.331 0.368
Gd 0.008 0.885 0.918
Ho 0.645 0.133 0.514
Ho 0.316 0.029 0.172
Ho 0.400 0.022 0.051
Ho 0.155 0.285 0.569
Sc 0.772 0.090 0.820
Sc 0.206 0.581 0.668
Sn 0.725 0.935 0.277
Sn 0.698 0.696 0.724
Sn 0.286 0.199 0.765
Sn 0.088 0.788 0.443
Br 0.198 0.343 0.042
Br 0.318 0.324 0.496
Br 0.445 0.703 0.304
Br 0.127 0.198 0.291
Br 0.106 0.559 0.742
Br 0.399 0.889 0.687
Br 0.033 0.824 0.209
Br 0.527 0.247 0.228
Br 0.584 0.396 0.805
Br 0.867 0.070 0.745
Br 0.780 0.638 0.400
Br 0.495 0.812 0.486
Br 0.488 0.106 0.588
Br 0.837 0.462 0.540
Br 0.657 0.197 0.003
Br 0.611 0.703 0.044
Br 0.214 0.216 0.936
Br 0.785 0.584 0.942
Br 0.948 0.621 0.302
Br 0.636 0.155 0.340
Br 0.884 0.754 0.654
Br 0.509 0.386 0.685
Br 0.515 0.719 0.196
Br 0.074 0.328 0.176
Br 0.463 0.892 0.804
Br 0.094 0.278 0.833
Br 0.964 0.959 0.546
Br 0.287 0.520 0.400
Br 0.152 0.806 0.000
Br 0.333 0.680 0.905
Br 0.136 0.887 0.105
Br 0.703 0.112 0.896
Br 0.836 0.177 0.443
Br 0.310 0.625 0.595
Br 0.035 0.260 0.647
Br 0.194 0.003 0.382
Br 0.951 0.781 0.838
Br 0.592 0.140 0.119
Gd has 6 or 7 Br at 2.77–3.07 Å; Ho has 6 Br at 2.66–2.85 Å; Sc has 6 Br at 2.62–2.66 Å; Sn has 4 or 5 Br at 2.69–3.20 Å.

The lowest states of the two searches for Gd2Ho2Sc2SnBr20, in the potential:
group  atoms  Å³/atom  meV/atom
P1        27    32.86       0.0
P1        27    34.09       0.0
P1        54    33.45       1.0
P1        54    33.80       1.4
P1        54    33.80       1.7
P1        27    33.42       2.0
P1        27    31.77       8.5
P1        54    31.79       8.5
P1        54    31.81       9.2
P1        27    31.79       9.4
P1        27    31.80       9.9
P1        54    31.95      10.0

The lowest of them:
P1; a 6.975, b 7.070, c 20.747, α 94.1, β 93.2, γ 119.1
Gd 0.204 0.431 0.172
Gd 0.751 0.666 0.828
Ho 0.637 0.869 0.499
Ho 0.304 0.207 0.499
Sc 0.414 0.994 0.792
Sc 0.872 0.768 0.206
Sn 0.266 0.053 0.996
Br 0.586 0.148 0.421
Br 0.948 0.865 0.423
Br 0.290 0.511 0.425
Br 0.993 0.207 0.578
Br 0.351 0.922 0.576
Br 0.651 0.564 0.574
Br 0.845 0.744 0.974
Br 0.145 0.089 0.862
Br 0.394 0.711 0.874
Br 0.207 0.030 0.136
Br 0.573 0.793 0.129
Br 0.158 0.359 0.024
Br 0.560 0.507 0.269
Br 0.679 0.910 0.731
Br 0.448 0.316 0.730
Br 0.182 0.731 0.270
Br 0.957 0.141 0.267
Br 0.740 0.291 0.875
Br 0.046 0.678 0.733
Br 0.816 0.434 0.124
Gd has 7 Br at 2.84–3.06 Å; Ho has 6 Br at 2.77–2.79 Å; Sc has 6 Br at 2.56–2.75 Å; Sn has 4 Br at 2.66–2.97 Å.

The lowest states of the two searches for GdHoSc2SnBr14, in the potential:
group  atoms  Å³/atom  meV/atom
P1        38    31.72       0.0
P1        19    31.70       0.1
P1        38    31.72       0.3
P1        38    31.72       1.1
P1        38    31.73       1.3
P1        19    31.73       2.1
C2        19    32.85       2.1
P1        19    32.81       2.7
P1        38    32.77       3.0
P1        57    32.84       3.5
P1        38    32.75       3.5
P1        19    32.88       3.5

The lowest of them:
P1; a 7.839, b 12.030, c 13.495, α 91.0, β 106.1, γ 98.9
Gd 0.272 0.144 0.823
Gd 0.781 0.142 0.327
Ho 0.736 0.692 0.977
Ho 0.071 0.540 0.201
Sc 0.557 0.537 0.695
Sc 0.090 0.959 0.553
Sc 0.245 0.689 0.485
Sc 0.581 0.966 0.052
Sn 0.942 0.338 0.922
Sn 0.451 0.334 0.431
Br 0.117 0.166 0.989
Br 0.411 0.604 0.834
Br 0.233 0.486 0.563
Br 0.743 0.907 0.914
Br 0.077 0.325 0.759
Br 0.945 0.016 0.695
Br 0.732 0.481 0.565
Br 0.605 0.175 0.986
Br 0.880 0.605 0.828
Br 0.077 0.752 0.614
Br 0.565 0.740 0.619
Br 0.270 0.923 0.916
Br 0.409 0.026 0.687
Br 0.528 0.326 0.748
Br 0.630 0.163 0.495
Br 0.929 0.614 0.352
Br 0.727 0.483 0.065
Br 0.261 0.892 0.421
Br 0.599 0.332 0.272
Br 0.446 0.026 0.198
Br 0.236 0.479 0.056
Br 0.116 0.167 0.489
Br 0.399 0.616 0.347
Br 0.560 0.758 0.112
Br 0.071 0.750 0.118
Br 0.780 0.918 0.414
Br 0.904 0.025 0.183
Br 0.040 0.318 0.254
Gd has 7 Br at 2.84–3.12 Å; Ho has 6 Br at 2.73–2.81 Å; Sc has 6 Br at 2.59–2.69 Å; Sn has 3 Br at 2.69–2.80 Å.

The lowest states of the two searches for GdHo2ScSnBr14, in the potential:
group  atoms  Å³/atom  meV/atom
P1        38    28.86       0.0
Cm        19    28.84       0.0
Pm        38    28.86       0.4
Pm        38    28.85       0.5
Pm        38    28.86       0.6
Pm        38    28.86       0.6
P1        19    31.73       4.0
P1        38    31.63       5.0
P1        38    31.64       5.1
P1        38    31.62       5.3
P1        38    31.69       6.8
P1        19    31.56       6.9

The lowest of them:
P1; a 6.680, b 7.879, c 21.907, α 84.8, β 87.4, γ 72.8
Gd 0.574 0.135 0.889
Gd 0.574 0.239 0.474
Ho 0.573 0.636 0.887
Ho 0.572 0.739 0.473
Ho 0.600 0.930 0.681
Ho 0.600 0.431 0.681
Sc 0.599 0.830 0.080
Sc 0.600 0.332 0.080
Sn 0.658 0.516 0.281
Sn 0.657 0.015 0.281
Br 0.911 0.602 0.683
Br 0.968 0.693 0.263
Br 0.798 0.846 0.815
Br 0.823 0.941 0.403
Br 0.262 0.567 0.483
Br 0.857 0.509 0.110
Br 0.388 0.714 0.763
Br 0.395 0.813 0.353
Br 0.377 0.753 0.613
Br 0.391 0.860 0.176
Br 0.794 0.806 0.966
Br 0.260 0.959 0.895
Br 0.785 0.912 0.553
Br 0.369 0.652 0.028
Br 0.910 0.103 0.683
Br 0.968 0.192 0.263
Br 0.798 0.350 0.815
Br 0.823 0.447 0.403
Br 0.261 0.061 0.483
Br 0.858 0.009 0.108
Br 0.388 0.214 0.763
Br 0.396 0.314 0.353
Br 0.379 0.253 0.612
Br 0.391 0.357 0.176
Br 0.795 0.316 0.966
Br 0.261 0.466 0.895
Br 0.786 0.420 0.553
Br 0.372 0.151 0.027
Gd has 8 Br at 2.82–3.25 Å; Ho has 8 Br at 2.78–3.33 Å; Sc has 6 Br at 2.45–2.78 Å; Sn has 5 Br at 2.81–3.01 Å.
